# A pull to the peak of the stress for F1-1: Cs3K4Hg9Au2Cl27

Its self-consistent runs, the preliminary ones and those for corrections included. Energies and band edges depend on the cutoff and k-points, and different programs and functionals share no zero. A gap that is reported also takes in k-points off these meshes
| Program | Functional | Cutoff (eV) | Cell | Å³/atom | k-points | Energy (eV) | Band edges on its mesh (eV) | Pressure (GPa) | Largest force (eV/Å) |
| --- | --- | --- | --- | --- | --- | --- | --- | --- | --- |
| Our DFT code | r2scan+rvv10 | 500 | Cs3K4Hg9Au2Cl27 | 28.771 | 7 | −203253.09477 | 3.3095 6.0015 | 0.000 | 0.0047 |
| Our DFT code | r2scan+rvv10 | 500 | Cs3K4Hg9Au2Cl27 | 28.771 | 19 | −203253.09491 | 3.3103 6.0015 | 0.000 | 0.0048 |
| Our DFT code | r2scan+rvv10 | 500 | Cs3K4Hg9Au2Cl27 | 28.896 | 7 | −203253.08644 | 3.2641 5.9513 | −0.083 | 0.0006 |
| Our DFT code | r2scan+rvv10 | 500 | Cs3K4Hg9Au2Cl27 | 29.186 | 7 | −203253.07608 | 3.1543 5.8582 | −0.226 | 0.0003 |
| Our DFT code | r2scan+rvv10 | 500 | Cs3K4Hg9Au2Cl27 | 29.186 | 7 | −203253.07439 | 3.1514 5.8530 | −0.254 | 0.0008 |
| Our DFT code | r2scan+rvv10 | 500 | Cs3K4Hg9Au2Cl27 | 28.895 | 7 | −203253.08301 | 3.2581 5.9566 | −0.086 | 0.0010 |
| Our DFT code | r2scan+rvv10 | 500 | Cs3K4Hg9Au2Cl27 | 28.895 | 7 | −203253.08158 | 3.2575 5.9621 | −0.086 | 0.0006 |
| Our DFT code | r2scan+rvv10 | 500 | Cs3K4Hg9Au2Cl27 | 28.895 | 7 | −203253.07920 | 3.2720 5.9479 | −0.102 | 0.0010 |
| Our DFT code | r2scan+rvv10 | 500 | Cs3K4Hg9Au2Cl27 | 28.866 | 7 | −203253.08693 | 3.2722 5.9636 | −0.066 | 0.0006 |
| Our DFT code | r2scan+rvv10 | 500 | Cs3K4Hg9Au2Cl27 | 29.132 | 7 | −203252.96995 | 3.1823 5.8644 | −0.219 | 0.0014 |
| Our DFT code | r2scan+rvv10 | 500 | Cs3K4Hg9Au2Cl27 | 29.215 | 7 | −203252.97107 | 3.1512 5.8374 | −0.249 | 0.0007 |
| Our DFT code | r2scan+rvv10 | 500 | Cs3K4Hg9Au2Cl27 | 29.222 | 7 | −203252.97112 | 3.1486 5.8344 | −0.250 | 0.0006 |
| Our DFT code | r2scan+rvv10 | 500 | Cs3K4Hg9Au2Cl27 | 29.654 | 7 | −203252.65362 | 3.0318 5.6954 | −0.365 | 0.0006 |
| Our DFT code | r2scan+rvv10 | 500 | Cs3K4Hg9Au2Cl27 | 29.826 | 7 | −203252.66725 | 2.9772 5.6459 | −0.386 | 0.0004 |
| Our DFT code | r2scan+rvv10 | 500 | Cs3K4Hg9Au2Cl27 | 29.934 | 7 | −203252.67582 | 2.9545 5.6049 | −0.371 | 0.0016 |
| Our DFT code | r2scan+rvv10 | 500 | Cs3K4Hg9Au2Cl27 | 29.915 | 7 | −203252.67701 | 2.9697 5.6083 | −0.342 | 0.0014 |
| Our DFT code | r2scan+rvv10 | 500 | Cs3K4Hg9Au2Cl27 | 30.520 | 7 | −203252.40024 | 2.8798 5.3426 | −0.416 | 0.0007 |
| Our DFT code | r2scan+rvv10 | 500 | Cs3K4Hg9Au2Cl27 | 30.398 | 7 | −203252.43280 | 2.9741 5.3203 | −0.305 | 0.0011 |
| Our DFT code | r2scan+rvv10 | 500 | Cs3K4Hg9Au2Cl27 | 30.255 | 7 | −203252.43975 | 3.0280 5.4044 | −0.159 | 0.0005 |
| Our DFT code | r2scan+rvv10 | 500 | Cs3K4Hg9Au2Cl27 | 30.341 | 7 | −203252.44566 | 2.9912 5.3627 | −0.242 | 0.0008 |
| Our DFT code | r2scan+rvv10 | 500 | Cs3K4Hg9Au2Cl27 | 30.322 | 7 | −203252.44655 | 3.0016 5.3678 | −0.223 | 0.0011 |
| Our DFT code | r2scan+rvv10 | 500 | Cs3K4Hg9Au2Cl27 | 29.580 | 7 | −203252.83218 | 3.0448 5.7191 | −0.313 | 0.0016 |
| Our DFT code | r2scan+rvv10 | 500 | Cs3K4Hg9Au2Cl27 | 29.555 | 7 | −203252.83331 | 3.0510 5.7268 | −0.324 | 0.0006 |
| Our DFT code | r2scan+rvv10 | 500 | Cs3K4Hg9Au2Cl27 | 29.530 | 7 | −203252.83344 | 3.0579 5.7353 | −0.330 | 0.0013 |
| Our DFT code | r2scan+rvv10 | 500 | Cs3K4Hg9Au2Cl27 | 30.229 | 7 | −203252.52830 | 2.9215 5.4870 | −0.377 | 0.0007 |
| Our DFT code | r2scan+rvv10 | 500 | Cs3K4Hg9Au2Cl27 | 30.202 | 7 | −203252.54186 | 2.9709 5.4626 | −0.300 | 0.0006 |
| Our DFT code | r2scan+rvv10 | 500 | Cs3K4Hg9Au2Cl27 | 30.149 | 7 | −203252.54316 | 2.9979 5.4822 | −0.247 | 0.0007 |
| Our DFT code | r2scan+rvv10 | 500 | Cs3K4Hg9Au2Cl27 | 30.164 | 7 | −203252.54380 | 2.9948 5.4724 | −0.255 | 0.0011 |
| Our DFT code | r2scan+rvv10 | 500 | Cs3K4Hg9Au2Cl27 | 30.094 | 7 | −203252.60311 | 2.9474 5.5388 | −0.353 | 0.0020 |
| Our DFT code | r2scan+rvv10 | 500 | Cs3K4Hg9Au2Cl27 | 30.066 | 7 | −203252.60513 | 2.9681 5.5429 | −0.317 | 0.0005 |
